# A search for hops corrected by DFT for S556: LiLaYGe3Se9Cl

Its self-consistent runs. VASP's pressures are less well converged than its energies
| Program | Functional | Cutoff (eV) | Cell | Å³/atom | k-points | Energy (eV) | Pressure (GPa) | Largest force (eV/Å) |
| --- | --- | --- | --- | --- | --- | --- | --- | --- |
| VASP | r2scan+rvv10 (charge +1) | 600 | Li5La4Y4Ge12Se36Cl4 | 26.226 | 1 | −985.50080 | −0.642 | 0.1114 |
| VASP | r2scan+rvv10 (charge +1) | 600 | Li5La4Y4Ge12Se36Cl4 | 26.226 | 1 | −985.52158 | −0.539 | 0.0245 |
| VASP | r2scan+rvv10 (charge +1) | 600 | Li5La4Y4Ge12Se36Cl4 | 26.226 | 1 | −985.51953 | −0.741 | 0.1223 |
| VASP | r2scan+rvv10 (charge +1) | 600 | Li5La4Y4Ge12Se36Cl4 | 26.226 | 1 | −985.54318 | −0.636 | 0.0203 |
| VASP | r2scan+rvv10 (charge +1) | 600 | Li5La4Y4Ge12Se36Cl4 | 26.226 | 1 | −985.53512 | −0.781 | 0.1227 |
| VASP | r2scan+rvv10 (charge +1) | 600 | Li5La4Y4Ge12Se36Cl4 | 26.226 | 1 | −985.55702 | −0.673 | 0.0230 |
| VASP | r2scan+rvv10 (charge +1) | 600 | Li5La4Y4Ge12Se36Cl4 | 26.226 | 1 | −985.36361 | −0.598 | 0.1221 |
| VASP | r2scan+rvv10 (charge +1) | 600 | Li5La4Y4Ge12Se36Cl4 | 26.226 | 1 | −985.38631 | −0.515 | 0.0235 |
| VASP | r2scan+rvv10 (charge +1) | 600 | Li5La4Y4Ge12Se36Cl4 | 26.226 | 1 | −985.32076 | −0.674 | 0.1326 |
| VASP | r2scan+rvv10 (charge +1) | 600 | Li5La4Y4Ge12Se36Cl4 | 26.226 | 1 | −985.35030 | −0.553 | 0.0305 |
| VASP | r2scan+rvv10 (charge +1) | 600 | Li5La4Y4Ge12Se36Cl4 | 26.226 | 1 | −985.32841 | −0.674 | 0.1190 |
| VASP | r2scan+rvv10 (charge +1) | 600 | Li5La4Y4Ge12Se36Cl4 | 26.226 | 1 | −985.35221 | −0.559 | 0.0247 |
| VASP | r2scan+rvv10 (charge +1) | 600 | Li5La4Y4Ge12Se36Cl4 | 26.226 | 1 | −985.32723 | −0.674 | 0.1197 |
| VASP | r2scan+rvv10 (charge +1) | 600 | Li5La4Y4Ge12Se36Cl4 | 26.226 | 1 | −985.35218 | −0.570 | 0.0238 |
